# More states and competing phases in DFT: CsPoF3

DFT here is VASP in r²SCAN+rVV10.

S479, as DFT relaxed it:
P21/c; a 7.581, b 4.390, c 14.860, α 90.0, β 114.8, γ 90.0
Cs 4e 0.628 0.150 0.902
Po 4e 0.029 0.859 0.334
F 4e 0.716 0.866 0.288
F 4e 0.661 0.345 0.123
F 4e 0.909 0.711 0.050
Cs has 9 F at 2.94–3.40 Å; Po has 3 F at 2.16–2.22 Å.

The relaxation of S479 on the coarser k-mesh, printed by the script:
step   energy/eV  volume/Å³  force/(eV/Å)  pressure/GPa  cycles
   1  -420.64541    472.604        0.8851        -0.263       9
   2  -420.62288    463.213        1.2352         0.104      11
   3  -420.67958    453.626        0.4914         0.233      11
   4  -420.65497    453.587        0.7701         0.061      11
   5  -420.65663    454.078        0.6224         0.065      12
   6  -420.76478    455.803        0.3579         0.053      12
   7  -420.77646    455.603        0.4107         0.076      11
   8  -420.74286    455.966         0.628        -0.036      12
   9  -420.78952    457.264        0.3108        -0.245      11
  10  -420.78975    450.248        0.3766        -0.017      11
  11  -420.78308    449.997        0.3816         0.061      12
  12  -420.79682    452.776        0.3019         0.072      12
  13  -420.80674     451.66        0.2315         -0.15      11
  14  -420.79687    449.632        0.3864         -0.07      11
  15  -420.81452     448.73        0.2461         0.115      10
  16  -420.80376    449.665        0.4091         0.018      12
  17  -420.82183    450.612         0.096        -0.151      12
  18   -420.8219     448.79        0.1155         0.085      11
  19  -420.82367    449.163        0.0414         -0.02      12
  20  -420.82339    448.755        0.0508         0.018      11
  21  -420.82417     448.85        0.0217         -0.01      10
  22  -420.82434    448.529         0.025        -0.028      10
  23  -420.82457    448.397         0.015         0.068      11
  24  -420.82295    450.033        0.0785        -0.034      10
  25  -420.82444    449.109        0.0134         -0.04      11

VASP's OSZICAR for S479, on the final 5×3×2 k-mesh:
       N       E                     dE             d eps       ncg     rms          rms(c)
DAV:   1    -0.420954829307E+03   -0.42095E+03   -0.47290E+00  5520   0.157E+01    0.343E+00
DAV:   2    -0.420840772075E+03    0.11406E+00   -0.63934E-01  7088   0.787E+00    0.218E+00
DAV:   3    -0.420839734027E+03    0.10380E-02   -0.70841E-02  6644   0.149E+00    0.154E+00
DAV:   4    -0.420841334463E+03   -0.16004E-02   -0.31149E-02  7080   0.159E+00    0.481E-01
DAV:   5    -0.420838346782E+03    0.29877E-02   -0.12276E-02  7064   0.106E+00    0.112E-01
DAV:   6    -0.420838468479E+03   -0.12170E-03   -0.14700E-03  6400   0.238E-01    0.375E-02
DAV:   7    -0.420838489193E+03   -0.20714E-04   -0.60516E-05  4976   0.538E-02    0.225E-02
DAV:   8    -0.420838498742E+03   -0.95486E-05   -0.99610E-06  2936   0.412E-02    0.663E-03
DAV:   9    -0.420838499213E+03   -0.47143E-06   -0.79270E-06  2824   0.285E-02
   1 F= -.42083850E+03 E0= -.42083850E+03  d E =-.741152-119

S488, as DFT relaxed it:
P-1; a 7.586, b 7.691, c 8.385, α 99.6, β 98.9, γ 101.6
Cs 2i 0.322 0.307 0.756
Cs 2i 0.217 0.771 0.497
Po 2i 0.195 0.793 0.995
Po 2i 0.816 0.828 0.786
F 2i 0.020 0.651 0.142
F 2i 0.993 0.994 0.673
F 2i 0.162 0.376 0.417
F 2i 0.618 0.635 0.872
F 2i 0.617 0.861 0.587
F 2i 0.347 0.962 0.851
Cs has 7 or 8 F at 2.92–3.11 Å; Po has 2 or 4 F at 2.11–2.20 Å.

The relaxation of S488 on the coarser k-mesh, printed by the script:
step   energy/eV  volume/Å³  force/(eV/Å)  pressure/GPa  cycles
   1  -420.44207    499.285        0.7648        -0.341      11
   2  -420.44509    489.361        0.8918        -0.078      12
   3  -420.47476    474.996        0.5651         0.449      12
   4  -420.44533    463.908        0.6272         0.644      12
   5  -420.55775    473.862        0.4593         0.239      12
   6  -420.60884    476.745        0.2696        -0.285      11
   7  -420.60279    469.896        0.5703          0.14      11
   8  -420.63328    469.853        0.2841        -0.086      12
   9  -420.58169    458.553        0.6807         0.557      12
  10  -420.60705    467.259        0.5312        -0.229      12
  11    -420.633    461.926        0.4351         0.296      10
  12  -420.64486    465.217        0.2498        -0.107      11
  13  -420.62961    461.015        0.3525         0.196      11
  14  -420.65089    463.773        0.2676         0.019      11
  15  -420.65716    464.274        0.1313        -0.005      12
  16  -420.65768    462.941        0.1192         0.113      11
  17  -420.65989    464.183        0.0664        -0.042      10
  18  -420.66016    465.242        0.0735        -0.057      11
  19    -420.661    464.317        0.0562         0.037      11
  20  -420.66134     463.69        0.0568        -0.029      11
  21  -420.66182     463.51        0.0219        -0.014      12
  22    -420.662    463.215        0.0169         0.004      12

VASP's OSZICAR for S488, on the final 3×3×3 k-mesh:
       N       E                     dE             d eps       ncg     rms          rms(c)
DAV:   1    -0.420779024860E+03   -0.42078E+03   -0.48470E+00  4936   0.159E+01    0.352E+00
DAV:   2    -0.420663041436E+03    0.11598E+00   -0.64192E-01  6128   0.802E+00    0.215E+00
DAV:   3    -0.420661907386E+03    0.11341E-02   -0.84595E-02  6112   0.170E+00    0.152E+00
DAV:   4    -0.420663225200E+03   -0.13178E-02   -0.29937E-02  6064   0.161E+00    0.514E-01
DAV:   5    -0.420660436193E+03    0.27890E-02   -0.12431E-02  6224   0.108E+00    0.125E-01
DAV:   6    -0.420660619753E+03   -0.18356E-03   -0.16778E-03  5680   0.293E-01    0.415E-02
DAV:   7    -0.420660627679E+03   -0.79265E-05   -0.79510E-05  5256   0.629E-02    0.197E-02
DAV:   8    -0.420660636312E+03   -0.86326E-05   -0.10465E-05  2664   0.440E-02    0.758E-03
DAV:   9    -0.420660633538E+03    0.27739E-05   -0.75068E-06  2408   0.290E-02
   1 F= -.42066063E+03 E0= -.42066063E+03  d E =-.112072E-43

S422, as DFT relaxed it:
P-1; a 7.566, b 7.932, c 8.564, α 62.9, β 75.9, γ 86.1
Cs 2i 0.604 0.191 0.223
Cs 2i 0.833 0.806 0.017
Po 2i 0.693 0.391 0.644
Po 2i 0.957 0.747 0.558
F 2i 0.522 0.662 0.495
F 2i 0.493 0.582 0.139
F 2i 0.839 0.280 0.845
F 2i 0.123 0.087 0.701
F 2i 0.591 0.105 0.803
F 2i 0.074 0.595 0.794
Cs has 7 or 9 F at 2.88–3.39 Å; Po has 2 or 5 F at 2.09–2.42 Å.

The relaxation of S422 on the coarser k-mesh, printed by the script:
step   energy/eV  volume/Å³  force/(eV/Å)  pressure/GPa  cycles
   1  -420.79615    464.792        0.7195        -0.699      10
   2  -420.81701    455.542          0.95        -0.306      10
   3  -420.88812    443.019        0.3363           0.6      12
   4  -420.86521    450.944        0.5963        -0.098      12
   5  -420.80551    446.791        0.9663         0.604      12
   6  -420.90907    451.525        0.3791        -0.412      12
   7  -420.89904    449.008         0.489        -0.312      12
   8  -420.86295    448.793        0.6757         0.126      12
   9  -420.91099     446.48        0.4227         0.319      11
  10  -420.88648    447.184         0.638         0.129      11
  11  -420.91655    445.859        0.4565         0.058      11
  12  -420.91332    452.783        0.5283        -0.683      11
  13  -420.92612    446.969        0.3112         0.442      11
  14  -420.91018    443.507        0.6044         0.248      12
  15   -420.9428    448.127        0.3745        -0.355      11
  16  -420.94917    447.326        0.1774         0.045      11
  17   -420.9508    445.759        0.1748         0.115      10
  18  -420.95375    447.199        0.1413        -0.037      11
  19  -420.95463    447.081         0.071        -0.022      11
  20  -420.95602    446.656        0.0521         0.019      10
  21   -420.9569    446.387        0.0615        -0.018      11
  22  -420.95886    445.697        0.0603         0.016      11
  23  -420.96071    443.923        0.1469        -0.114      12
  24  -420.96298    443.506        0.0825         0.026      11
  25  -420.96339    443.528        0.0806         0.088      11
  26  -420.96519    442.802        0.0371         0.024      11
  27  -420.96489    442.745        0.0584        -0.066      11
  28  -420.96566    443.295        0.0146        -0.003      11

VASP's OSZICAR for S422, on the final 3×4×3 k-mesh:
       N       E                     dE             d eps       ncg     rms          rms(c)
DAV:   1    -0.421040183382E+03   -0.42104E+03   -0.43873E+00  6696   0.161E+01    0.311E+00
DAV:   2    -0.420969041050E+03    0.71142E-01   -0.47272E-01  8448   0.670E+00    0.213E+00
DAV:   3    -0.420966573574E+03    0.24675E-02   -0.67718E-02  8712   0.158E+00    0.147E+00
DAV:   4    -0.420968257877E+03   -0.16843E-02   -0.25751E-02  8264   0.153E+00    0.499E-01
DAV:   5    -0.420965675716E+03    0.25822E-02   -0.72368E-03  8520   0.832E-01    0.942E-02
DAV:   6    -0.420965801814E+03   -0.12610E-03   -0.18087E-03  8056   0.240E-01    0.431E-02
DAV:   7    -0.420965821764E+03   -0.19950E-04   -0.57687E-05  6688   0.695E-02    0.216E-02
DAV:   8    -0.420965829182E+03   -0.74182E-05   -0.12184E-05  3968   0.352E-02    0.558E-03
DAV:   9    -0.420965828463E+03    0.71926E-06   -0.51001E-06  3344   0.231E-02
   1 F= -.42096583E+03 E0= -.42096583E+03  d E =-.781284E-29

CsF, as DFT relaxed it:
Fm-3m; a 5.953, b 5.953, c 5.953, α 90.0, β 90.0, γ 90.0
Cs 4a 0.000 0.000 0.000
F 4b 0.500 0.000 0.000
Cs has 6 F at 2.98 Å.

The relaxation of CsF on the coarser k-mesh, printed by the script:
step  energy/eV  volume/Å³  force/(eV/Å)  pressure/GPa  cycles
   1  -34.88229     54.377             0        -0.788       6
   2  -34.88585     53.297             0        -0.275      11
   3  -34.88626     52.745             0        -0.008      11

VASP's OSZICAR for CsF, on the final 7×7×7 k-mesh:
       N       E                     dE             d eps       ncg     rms          rms(c)
DAV:   1    -0.348864095450E+02   -0.34886E+02   -0.30916E-01  1280   0.249E+00    0.142E+00
DAV:   2    -0.348860168613E+02    0.39268E-03   -0.12982E-02  1984   0.770E-01    0.905E-01
DAV:   3    -0.348862299255E+02   -0.21306E-03   -0.34502E-04  1408   0.858E-02    0.416E-01
DAV:   4    -0.348862975304E+02   -0.67605E-04   -0.57518E-05  1408   0.397E-02    0.707E-02
DAV:   5    -0.348862974958E+02    0.34540E-07   -0.71166E-06  1728   0.163E-02    0.269E-02
DAV:   6    -0.348862974846E+02    0.11205E-07   -0.21253E-06  1504   0.969E-03
   1 F= -.34886297E+02 E0= -.34886297E+02  d E =-.190893E-43

CsPoF5, as DFT relaxed it:
P21/c; a 8.211, b 14.205, c 8.406, α 90.0, β 105.2, γ 90.0
Cs 4e 0.720 0.524 0.305
Cs 4e 0.239 0.475 0.214
Po 4e 0.555 0.254 0.035
Po 4e 0.982 0.242 0.375
F 4e 0.068 0.101 0.388
F 4e 0.030 0.391 0.417
F 4e 0.507 0.106 0.983
F 4e 0.277 0.245 0.955
F 4e 0.471 0.216 0.252
F 4e 0.810 0.172 0.149
F 4e 0.779 0.333 0.966
F 4e 0.477 0.396 0.039
F 4e 0.729 0.319 0.276
F 4e 0.077 0.229 0.657
Cs has 9 F at 2.88–3.39 Å; Po has 8 F at 2.12–2.37 Å.

The relaxation of CsPoF5 on the coarser k-mesh, printed by the script:
step   energy/eV  volume/Å³  force/(eV/Å)  pressure/GPa  cycles
   1  -940.98727   1019.178        0.4852        -4.638       8
   2  -941.36159    998.922        0.5583        -3.855      10
   3  -941.69288    981.561        0.3052        -2.697      11
   4   -941.8365    971.712        0.6232        -1.544      10
   5  -941.85372    954.857        1.1759        -0.004      10
   6  -942.02273    941.119        0.5816           0.7      10
   7  -941.93997    943.693        0.8248        -0.158      12
   8  -941.99581    948.675        0.6743        -0.325      12
   9   -941.9562    951.905        0.6275        -0.354      13
  10  -942.02314    951.427        0.2512        -0.416      13
  11  -942.08747    944.966        0.2763        -0.233      11
  12  -942.07694    945.336        0.2558         0.071      11
  13  -942.08463    947.053        0.2603          0.18      11
  14  -942.10033    946.608        0.2295         0.086      11
  15  -942.09541    944.973        0.2027        -0.042      12
  16  -942.11281    946.203        0.1574         -0.07      11
  17  -942.11945     945.54        0.1494        -0.029      11
  18  -942.11774     945.18        0.1279         0.028      13
  19  -942.12271    946.083        0.0593        -0.019      13
  20  -942.12276    945.801        0.0602        -0.006      12
  21  -942.12389    945.974         0.017          0.08      13
  22  -942.12238    948.344        0.0569        -0.082      14
  23  -942.12407    947.315        0.0208        -0.216      11
  24  -942.12379     946.23        0.0356        -0.057      14

VASP's OSZICAR for CsPoF5, on the final 3×3×2 k-mesh:
       N       E                     dE             d eps       ncg     rms          rms(c)
DAV:   1    -0.942343853076E+03   -0.94234E+03   -0.94211E+00  8790   0.175E+01    0.449E+00
DAV:   2    -0.942151001800E+03    0.19285E+00   -0.10225E+00 11430   0.645E+00    0.288E+00
DAV:   3    -0.942133929935E+03    0.17072E-01   -0.19689E-01 11490   0.225E+00    0.136E+00
DAV:   4    -0.942133523876E+03    0.40606E-03   -0.55071E-02 11235   0.150E+00    0.697E-01
DAV:   5    -0.942133723453E+03   -0.19958E-03   -0.12286E-02 11265   0.760E-01    0.283E-01
DAV:   6    -0.942132890395E+03    0.83306E-03   -0.28932E-03 11670   0.416E-01    0.148E-01
DAV:   7    -0.942132935642E+03   -0.45247E-04   -0.38008E-04 10320   0.752E-02    0.691E-02
DAV:   8    -0.942132935113E+03    0.52954E-06   -0.13628E-05  4890   0.226E-02
   1 F= -.94213294E+03 E0= -.94213294E+03  d E =-.108690E-56

Cs3PoF7, as DFT relaxed it:
Cm; a 9.267, b 8.903, c 7.517, α 90.0, β 123.5, γ 90.0
Cs 4b 0.001 0.759 0.500
Cs 2a 0.999 0.500 0.009
Po 2a 0.453 0.500 0.968
F 2a 0.625 0.500 0.854
F 4b 0.876 0.790 0.778
F 4b 0.131 0.837 0.203
F 2a 0.161 0.500 0.765
F 2a 0.370 0.500 0.192
Cs has 7 F at 2.87–3.27 Å; Po has 7 F at 2.17–2.26 Å.

The relaxation of Cs3PoF7 on the coarser k-mesh, printed by the script:
step   energy/eV  volume/Å³  force/(eV/Å)  pressure/GPa  cycles
   1  -187.93174    263.602        0.2232        -0.838      10
   2  -187.93883    258.355        0.2419        -0.233      10
   3  -187.84162    248.943        0.5892         1.332      11
   4  -187.91882    263.968        0.3611         0.342      12
   5  -187.95207    258.857        0.2959         0.016      12
   6  -187.95021    260.282        0.3081        -0.045      11
   7  -187.95526    258.698        0.0179          0.03      10

VASP's OSZICAR for Cs3PoF7, on the final 4×4×4 k-mesh:
       N       E                     dE             d eps       ncg     rms          rms(c)
DAV:   1    -0.187952532631E+03   -0.18795E+03   -0.20814E+00  3720   0.170E+01    0.253E+00
DAV:   2    -0.187956096989E+03   -0.35644E-02   -0.16888E-01  5344   0.475E+00    0.163E+00
DAV:   3    -0.187955110329E+03    0.98666E-03   -0.19092E-02  4944   0.129E+00    0.610E-01
DAV:   4    -0.187955286877E+03   -0.17655E-03   -0.42453E-03  5128   0.729E-01    0.233E-01
DAV:   5    -0.187955275743E+03    0.11134E-04   -0.47458E-04  5376   0.221E-01    0.157E-01
DAV:   6    -0.187955312193E+03   -0.36450E-04   -0.11053E-04  4432   0.994E-02    0.282E-02
DAV:   7    -0.187955306052E+03    0.61408E-05   -0.32561E-05  4560   0.101E-01    0.138E-02
DAV:   8    -0.187955304744E+03    0.13082E-05   -0.69732E-06  2776   0.226E-02
   1 F= -.18795530E+03 E0= -.18795530E+03  d E =-.694290E-84

CsPo6, as DFT relaxed it:
C2/c; a 12.099, b 7.631, c 13.110, α 90.0, β 110.2, γ 90.0
Cs 4e 0.000 0.377 0.250
Po 8f 0.286 0.478 0.152
Po 8f 0.683 0.568 0.091
Po 8f 0.069 0.705 0.054
Cs has 12 neighbours at 3.83–4.24 Å; Po has 4 to 7 neighbours at 3.04–4.24 Å.

The relaxation of CsPo6 on the coarser k-mesh, printed by the script:
step   energy/eV  volume/Å³  force/(eV/Å)  pressure/GPa  cycles
   1  -762.22273    582.332        0.1069        -0.766       8
   2  -762.23543    570.722        0.1483        -0.402       9
   3  -762.15074    559.353         0.379         0.882      11
   4  -762.17679    568.628        0.3842         0.263      12
   5  -762.20981    564.535        0.1825         0.389      12
   6  -762.25253    565.203         0.083         0.026      11
   7  -762.24621    570.502        0.1455         0.339      10
   8  -762.26926    567.355        0.0332        -0.036      10
   9  -762.27044    567.883         0.006         0.055       9
  10  -762.27036     568.78        0.0087        -0.027      12
  11  -762.27058    568.028        0.0034        -0.009      10
  12  -762.27057    567.935        0.0015         0.074      10
  13  -762.27008    568.417        0.0076        -0.029      11
  14  -762.27055    568.107        0.0013        -0.016      11

VASP's OSZICAR for CsPo6, on the final 5×6×3 k-mesh:
       N       E                     dE             d eps       ncg     rms          rms(c)
DAV:   1    -0.762271409388E+03   -0.76227E+03   -0.40031E+00 16224   0.210E+01    0.357E+00
DAV:   2    -0.762281102981E+03   -0.96936E-02   -0.40100E-01 18296   0.865E+00    0.214E+00
DAV:   3    -0.762275866558E+03    0.52364E-02   -0.65676E-02 20352   0.243E+00    0.407E-01
DAV:   4    -0.762277185455E+03   -0.13189E-02   -0.15229E-02 19656   0.196E+00    0.224E-01
DAV:   5    -0.762277293172E+03   -0.10772E-03   -0.15084E-03 20160   0.423E-01    0.148E-01
DAV:   6    -0.762277337803E+03   -0.44631E-04   -0.43960E-04 16936   0.494E-01    0.417E-02
DAV:   7    -0.762277341364E+03   -0.35608E-05   -0.71213E-05 17976   0.108E-01    0.640E-03
DAV:   8    -0.762277341741E+03   -0.37676E-06   -0.66434E-06  8160   0.424E-02
   1 F= -.76227734E+03 E0= -.76227009E+03  d E =-.145026E-01

Cs3Po22, as DFT relaxed it:
I4/m; a 9.903, b 9.903, c 20.877, α 90.0, β 90.0, γ 90.0
Cs 4e 0.500 0.500 0.325
Cs 2b 0.500 0.500 0.000
Po 8h 0.888 0.195 0.000
Po 16i 0.207 0.357 0.115
Po 16i 0.196 0.603 0.199
Po 4c 0.000 0.500 0.000
Cs has 8 or 16 neighbours at 4.02–4.41 Å; Po has 4 to 8 neighbours at 3.00–4.95 Å.

The relaxation of Cs3Po22 on the coarser k-mesh, printed by the script:
step    energy/eV  volume/Å³  force/(eV/Å)  pressure/GPa  cycles
   1  -1377.99396   1039.436        0.2775        -0.561       8
   2  -1377.91836   1018.706        0.3615         0.447      10
   3  -1378.05311   1039.769        0.2819        -0.424      12
   4  -1378.00205   1013.342        0.4969         0.631      12
   5  -1377.96473   1023.307        0.3029        -0.111      12
   6  -1378.07451   1013.168        0.2403         0.472      10
   7  -1378.11312   1023.217        0.0445         0.006      12
   8  -1378.11578   1023.769        0.0201         0.034      12

VASP's OSZICAR for Cs3Po22, on the final 4×4×3 k-mesh:
       N       E                     dE             d eps       ncg     rms          rms(c)
DAV:   1    -0.137804611923E+04   -0.13780E+04   -0.60083E+00 12944   0.155E+01    0.286E+00
DAV:   2    -0.137808843064E+04   -0.42311E-01   -0.38173E-01 15704   0.467E+00    0.203E+00
DAV:   3    -0.137809364734E+04   -0.52167E-02   -0.26299E-02 15840   0.106E+00    0.117E+00
DAV:   4    -0.137809697534E+04   -0.33280E-02   -0.91078E-03 15016   0.825E-01    0.151E-01
DAV:   5    -0.137809721172E+04   -0.23638E-03   -0.17439E-03 15280   0.389E-01    0.896E-02
DAV:   6    -0.137809728147E+04   -0.69748E-04   -0.23082E-04 14208   0.142E-01    0.354E-02
DAV:   7    -0.137809729944E+04   -0.17971E-04   -0.10946E-04 10816   0.115E-01    0.131E-02
DAV:   8    -0.137809730003E+04   -0.59142E-06   -0.11733E-05  6496   0.329E-02
   1 F= -.13780973E+04 E0= -.13780680E+04  d E =-.586306E-01
